# Inelastic neutron scattering: Cr2SnCl10, polymorph S3

The nominal charges in Cr2SnCl10 are Cr +3, Sn +4 and Cl -1.

Inelastic neutron scattering of polymorph S3: peaks of a powder's coherent one-phonon spectrum at 20 K, from the learned potential's phonons, averaged over Q from 2 to 10 1/Å
A peak is a bin, 0.68 meV wide, that stands over three combined standard errors above the dip between it and any higher one. The search starts after the first bin that lies wholly above 0.1 THz, and at most the ten highest are listed.
| Energy (meV) | THz | S (fm² per meV and atom) | Standard error of S over ten batches of directions |
| --- | --- | --- | --- |
| 2.4 | 0.58 | 1.6612 | ±0.0534 |
| 4.4 | 1.07 | 1.0772 | ±0.0235 |
| 5.8 | 1.40 | 0.9916 | ±0.0252 |
| 12.6 | 3.05 | 0.4572 | ±0.0088 |
| 14.6 | 3.54 | 0.5044 | ±0.0084 |
| 17.4 | 4.20 | 0.3702 | ±0.0081 |
| 22.1 | 5.35 | 0.1648 | ±0.0057 |
| 31.0 | 7.49 | 0.2516 | ±0.0067 |
| 33.0 | 7.99 | 0.1824 | ±0.0057 |
| 37.1 | 8.98 | 0.1855 | ±0.0038 |

Limits and warnings
The bars cover the sampling alone. Incoherent scattering, absorption, scattering by several phonons and the modes' widths are left out, as is which Q and E an instrument can reach.
In S3 49% of the rms force at 300 K isn't harmonic, so its values at that temperature and above are rough.
No separate long-range electric term is added to the phonons, so the splitting of longitudinal from transverse optical modes is missing at Γ and rough near it.
The potential has no spins, and magnetic scattering is left out.

Wall time and hardware
The phonons, the pair distributions and the neutron spectra together, in the learned potential, for S3 (52 atoms in the cell): 52 s on one H100 and 20 CPU cores, both shared with up to five other calculations.
